# Searches of neighbouring compositions: Cs8Sr2Mn2HgPb3Br24

DFT here is VASP in r²SCAN+rVV10. “The potential” is a learned interatomic potential.

Cs4SrMnHgPbBr12, as DFT relaxed it:
P1; a 8.998, b 9.708, c 16.840, α 92.3, β 105.3, γ 90.0
Cs 0.449 0.578 0.656
Cs 0.467 0.924 0.181
Cs 0.549 0.427 0.343
Cs 0.532 0.081 0.819
Cs 0.963 0.573 0.669
Cs 0.965 0.922 0.183
Cs 0.037 0.430 0.331
Cs 0.036 0.080 0.816
Sr 0.156 0.335 0.064
Sr 0.345 0.663 0.937
Mn 0.860 0.838 0.452
Mn 0.137 0.166 0.547
Hg 0.340 0.839 0.452
Hg 0.659 0.166 0.547
Pb 0.841 0.667 0.936
Pb 0.658 0.342 0.062
Br 0.652 0.692 0.507
Br 0.602 0.033 0.407
Br 0.423 0.544 0.112
Br 0.398 0.971 0.591
Br 0.714 0.279 0.692
Br 0.239 0.203 0.223
Br 0.285 0.724 0.308
Br 0.124 0.845 0.003
Br 0.347 0.311 0.493
Br 0.379 0.162 0.996
Br 0.763 0.797 0.781
Br 0.564 0.465 0.880
Br 0.103 0.675 0.501
Br 0.050 0.024 0.403
Br 0.941 0.541 0.116
Br 0.946 0.981 0.596
Br 0.227 0.278 0.694
Br 0.729 0.210 0.215
Br 0.771 0.725 0.305
Br 0.630 0.840 0.005
Br 0.894 0.330 0.499
Br 0.867 0.162 0.995
Br 0.267 0.798 0.779
Br 0.073 0.458 0.890
Cs has 9 Br at 3.56–4.19 Å; Sr has 6 Br at 2.93–3.12 Å; Mn has 6 Br at 2.58–2.97 Å; Hg has 3 Br at 2.55–2.96 Å; Pb has 6 Br at 2.85–3.23 Å.

The relaxation of Cs4SrMnHgPbBr12 on the coarser k-mesh, printed by the script:
step   energy/eV  volume/Å³  force/(eV/Å)  pressure/GPa  cycles
   1  -868.64708   1400.716        0.3183         0.489      23
   2  -868.65066   1428.914        0.3172         0.158      16
   3  -868.70338   1423.113        0.1685         0.086      15
   4  -868.72222   1414.211        0.0411         0.059      15
   5  -868.72371   1417.284        0.0476         0.033      17
   6  -868.72107   1420.629        0.0461        -0.041      16
   7  -868.72378   1417.466         0.016         0.003      16

VASP's OSZICAR for Cs4SrMnHgPbBr12, on the final 3×3×2 k-mesh:
       N       E                     dE             d eps       ncg     rms          rms(c)
DAV:   1     0.545510251202E+04    0.54551E+04   -0.15553E+05  9880   0.169E+03
DAV:   2     0.473417727188E+03   -0.49817E+04   -0.47814E+04 13850   0.665E+02
DAV:   3    -0.768955812057E+03   -0.12424E+04   -0.11722E+04 17420   0.372E+02
DAV:   4    -0.957705637691E+03   -0.18875E+03   -0.18336E+03 18360   0.158E+02
DAV:   5    -0.975026160641E+03   -0.17321E+02   -0.16883E+02 15460   0.436E+01
DAV:   6    -0.978265936370E+03   -0.32398E+01   -0.31908E+01 18260   0.261E+01    0.529E+01
DAV:   7    -0.870784876682E+03    0.10748E+03   -0.10339E+02 15880   0.630E+01    0.289E+01
DAV:   8    -0.870444381076E+03    0.34050E+00   -0.10211E+01 18320   0.239E+01    0.234E+01
DAV:   9    -0.868154532845E+03    0.22898E+01   -0.15964E+01 16400   0.363E+01    0.131E+01
DAV:  10    -0.869004507483E+03   -0.84997E+00   -0.56168E+00 16420   0.687E+00    0.117E+01
DAV:  11    -0.869147033082E+03   -0.14253E+00   -0.54751E-01 17930   0.359E+00    0.100E+01
DAV:  12    -0.868908329841E+03    0.23870E+00   -0.24913E-01 16290   0.561E+00    0.664E+00
DAV:  13    -0.868712162795E+03    0.19617E+00   -0.17725E+00 16900   0.116E+01    0.979E-01
DAV:  14    -0.868728736267E+03   -0.16573E-01   -0.21676E-01 15560   0.223E+00    0.149E+00
DAV:  15    -0.868727591222E+03    0.11450E-02   -0.15810E-02 17960   0.760E-01    0.116E+00
DAV:  16    -0.868727570961E+03    0.20261E-04   -0.70481E-04 15090   0.101E-01    0.112E+00
DAV:  17    -0.868727607557E+03   -0.36596E-04   -0.34971E-04 16150   0.909E-02    0.896E-01
DAV:  18    -0.868728364008E+03   -0.75645E-03   -0.89082E-03 15640   0.560E-01    0.944E-01
DAV:  19    -0.868728473867E+03   -0.10986E-03   -0.32646E-03 16560   0.316E-01    0.867E-01
DAV:  20    -0.868728328195E+03    0.14567E-03   -0.26356E-04 15810   0.704E-02    0.683E-01
DAV:  21    -0.868728254864E+03    0.73331E-04   -0.12050E-03 15970   0.165E-01    0.952E-02
DAV:  22    -0.868728283372E+03   -0.28508E-04   -0.32881E-04 17040   0.881E-02    0.215E-01
DAV:  23    -0.868728249153E+03    0.34219E-04   -0.64251E-05 10890   0.447E-02    0.102E-01
DAV:  24    -0.868728252628E+03   -0.34744E-05   -0.20302E-04 14530   0.866E-02    0.103E-01
DAV:  25    -0.868728250972E+03    0.16559E-05   -0.34689E-05  9390   0.371E-02
   1 F= -.86872825E+03 E0= -.86872825E+03  d E =-.338842E-26  mag=    10.0000

Cs4SrMnHgPb2Br14, as DFT relaxed it:
P1; a 7.780, b 9.434, c 12.682, α 84.3, β 72.2, γ 65.8
Cs 0.603 0.785 0.961
Cs 0.015 0.299 0.623
Cs 0.354 0.899 0.353
Cs 0.646 0.345 0.317
Sr 0.240 0.413 0.061
Mn 0.993 0.617 0.354
Hg 0.702 0.956 0.590
Pb 0.959 0.108 0.926
Pb 0.317 0.599 0.719
Br 0.160 0.618 0.508
Br 0.536 0.283 0.603
Br 0.306 0.632 0.194
Br 0.611 0.126 0.094
Br 0.121 0.127 0.094
Br 0.582 0.436 0.862
Br 0.910 0.932 0.725
Br 0.111 0.780 0.953
Br 0.825 0.939 0.374
Br 0.823 0.632 0.194
Br 0.156 0.311 0.329
Br 0.381 0.936 0.725
Br 0.073 0.435 0.862
Br 0.672 0.622 0.510
Cs has 9 or 10 Br at 3.52–4.21 Å; Sr has 8 Br at 3.08–3.45 Å; Mn has 6 Br at 2.64–2.78 Å; Hg has 4 Br at 2.60–2.81 Å; Pb has 5 or 8 Br at 2.84–3.43 Å.

The relaxation of Cs4SrMnHgPb2Br14 on the coarser k-mesh, printed by the script:
step   energy/eV  volume/Å³  force/(eV/Å)  pressure/GPa  cycles
   1  -518.82597     796.97        0.3108         0.642      24
   2  -518.83152    813.009         0.313         0.281      15
   3  -518.87672    808.755         0.064         0.041      15
   4   -518.8797     808.02        0.0401         0.027      16
   5  -518.88152    808.351        0.0135         0.018      15

VASP's OSZICAR for Cs4SrMnHgPb2Br14, on the final 4×3×2 k-mesh:
       N       E                     dE             d eps       ncg     rms          rms(c)
DAV:   1     0.323873439284E+04    0.32387E+04   -0.91847E+04  8080   0.172E+03
DAV:   2     0.250286649033E+03   -0.29884E+04   -0.28578E+04 11576   0.675E+02
DAV:   3    -0.477413435109E+03   -0.72770E+03   -0.68861E+03 14272   0.369E+02
DAV:   4    -0.573299706379E+03   -0.95886E+02   -0.94037E+02 15216   0.138E+02
DAV:   5    -0.579019820067E+03   -0.57201E+01   -0.56163E+01 12552   0.320E+01
DAV:   6    -0.579877819954E+03   -0.85800E+00   -0.84990E+00 15040   0.164E+01    0.388E+01
DAV:   7    -0.520460854186E+03    0.59417E+02   -0.71611E+01 12744   0.632E+01    0.225E+01
DAV:   8    -0.519977832768E+03    0.48302E+00   -0.43764E+00 14856   0.208E+01    0.186E+01
DAV:   9    -0.518632233444E+03    0.13456E+01   -0.80194E+00 13608   0.311E+01    0.909E+00
DAV:  10    -0.519026722789E+03   -0.39449E+00   -0.23562E+00 12808   0.509E+00    0.735E+00
DAV:  11    -0.519101622069E+03   -0.74899E-01   -0.27638E-01 14936   0.346E+00    0.546E+00
DAV:  12    -0.518942319784E+03    0.15930E+00   -0.26683E-01 13592   0.584E+00    0.316E+00
DAV:  13    -0.518910486059E+03    0.31834E-01   -0.41840E-01 14360   0.549E+00    0.860E-01
DAV:  14    -0.518911278435E+03   -0.79238E-03   -0.41706E-02 12096   0.147E+00    0.519E-01
DAV:  15    -0.518911389139E+03   -0.11070E-03   -0.34758E-03 14744   0.471E-01    0.463E-01
DAV:  16    -0.518910709901E+03    0.67924E-03   -0.74661E-04 13728   0.270E-01    0.248E-01
DAV:  17    -0.518909687224E+03    0.10227E-02   -0.55185E-03 12936   0.940E-01    0.565E-01
DAV:  18    -0.518909982399E+03   -0.29517E-03   -0.32861E-03 12544   0.210E-01    0.573E-01
DAV:  19    -0.518909951774E+03    0.30625E-04   -0.20245E-04 13032   0.107E-01    0.461E-01
DAV:  20    -0.518909823462E+03    0.12831E-03   -0.81024E-04 13192   0.235E-01    0.174E-01
DAV:  21    -0.518909791015E+03    0.32446E-04   -0.22010E-04 12224   0.868E-02    0.109E-01
DAV:  22    -0.518909798241E+03   -0.72255E-05   -0.11285E-04 11208   0.528E-02    0.283E-02
DAV:  23    -0.518909825018E+03   -0.26777E-04   -0.15604E-04 12104   0.640E-02    0.140E-01
DAV:  24    -0.518909831447E+03   -0.64287E-05   -0.19949E-05  8032   0.343E-02
   1 F= -.51890983E+03 E0= -.51890983E+03  d E =-.323163E-49  mag=     5.0002

CsPb2Br5, as DFT relaxed it:
I4/mcm; a 8.461, b 8.461, c 14.972, α 90.0, β 90.0, γ 90.0
Cs 4a 0.500 0.500 0.250
Pb 8h 0.835 0.335 0.500
Br 4c 0.000 0.000 0.500
Br 16l 0.652 0.152 0.369
Cs has 10 Br at 3.67–3.74 Å; Pb has 8 Br at 2.93–3.33 Å.

The relaxation of CsPb2Br5 on the coarser k-mesh, printed by the script:
step   energy/eV  volume/Å³  force/(eV/Å)  pressure/GPa  cycles
   1  -426.91425     568.67        0.0279        -0.744       9
   2  -426.96222    557.347        0.0271        -0.493      10
   3  -426.99544     544.77        0.0129          -0.2      10
   4  -427.00126    535.935        0.0029         0.038      10

VASP's OSZICAR for CsPb2Br5, on the final 3×3×3 k-mesh:
       N       E                     dE             d eps       ncg     rms          rms(c)
DAV:   1    -0.427099444730E+03   -0.42710E+03   -0.29766E+00  1472   0.106E+01    0.217E+00
DAV:   2    -0.427020659209E+03    0.78786E-01   -0.25763E-01  1904   0.322E+00    0.144E+00
DAV:   3    -0.427002887814E+03    0.17771E-01   -0.15613E-01  1776   0.162E+00    0.356E-01
DAV:   4    -0.427000812459E+03    0.20754E-02   -0.26504E-02  1816   0.828E-01    0.278E-01
DAV:   5    -0.427001135837E+03   -0.32338E-03   -0.21342E-03  1584   0.305E-01    0.351E-02
DAV:   6    -0.427001138057E+03   -0.22209E-05   -0.20813E-04  1992   0.115E-01    0.202E-02
DAV:   7    -0.427001144713E+03   -0.66557E-05   -0.26140E-05  1408   0.304E-02    0.679E-03
DAV:   8    -0.427001146300E+03   -0.15871E-05   -0.32100E-06   824   0.174E-02
   1 F= -.42700115E+03 E0= -.42700115E+03  d E =-.456759E-20

CsHg2Br5, as DFT relaxed it:
P21/m; a 8.470, b 6.316, c 10.515, α 90.0, β 102.1, γ 90.0
Cs 2e 0.445 0.750 0.757
Hg 2e 0.002 0.250 0.868
Hg 2e 0.135 0.250 0.435
Br 2e 0.003 0.750 0.809
Br 2e 0.581 0.750 0.438
Br 2e 0.711 0.250 0.865
Br 2e 0.299 0.250 0.900
Br 2e 0.111 0.750 0.441
Cs has 11 Br at 3.74–4.44 Å; Hg has 2 or 3 Br at 2.46–2.68 Å.

The relaxation of CsHg2Br5 on the coarser k-mesh, printed by the script:
step   energy/eV  volume/Å³  force/(eV/Å)  pressure/GPa  cycles
   1  -392.96954    585.729        0.0785        -0.668      10
   2  -393.00671    574.088        0.0721        -0.465      13
   3  -393.04542    552.042        0.0633          0.06      17
   4  -393.04691    554.094        0.0353         0.078      15
   5  -393.05045    554.944         0.042         0.025      13
   6  -393.05345    554.026        0.1338        -0.055      13
   7  -393.05751     553.93        0.0234        -0.037      12
   8  -393.05954    551.135         0.011         0.004      11
   9  -393.06058    546.946        0.0489         0.116      16
  10  -393.06166    549.138        0.0219         0.065      11
  11  -393.06223    550.015        0.0064         0.011      11

VASP's OSZICAR for CsHg2Br5, on the final 4×3×3 k-mesh:
       N       E                     dE             d eps       ncg     rms          rms(c)
DAV:   1    -0.393116206082E+03   -0.39312E+03   -0.33471E+00  3970   0.116E+01    0.298E+00
DAV:   2    -0.393095966401E+03    0.20240E-01   -0.19039E-01  5024   0.319E+00    0.189E+00
DAV:   3    -0.393093554914E+03    0.24115E-02   -0.38811E-02  4600   0.116E+00    0.611E-01
DAV:   4    -0.393093805144E+03   -0.25023E-03   -0.41469E-03  4824   0.517E-01    0.376E-01
DAV:   5    -0.393093940761E+03   -0.13562E-03   -0.66688E-04  4422   0.102E-01    0.928E-02
DAV:   6    -0.393093928472E+03    0.12289E-04   -0.16646E-04  4720   0.125E-01    0.313E-02
DAV:   7    -0.393093936213E+03   -0.77411E-05   -0.29330E-05  3480   0.237E-02    0.231E-02
DAV:   8    -0.393093938392E+03   -0.21789E-05   -0.19633E-06  2208   0.119E-02
   1 F= -.39309394E+03 E0= -.39309394E+03  d E =-.308939E-32

The lowest states of the two searches for Cs5SrMnHgPb2Br15, in the potential:
group  atoms  Å³/atom  meV/atom
P1        50    36.32       0.0
P1        50    36.29       0.0
P1        50    36.33       0.0
P1        50    36.29       0.1
P1        50    36.23       0.5
P1        50    36.37       0.6
P1        50    36.45       0.6
P1        50    36.14       0.6
P1        50    36.24       0.7
P1        50    36.12       0.7
P1        50    36.34       0.8
P1        50    36.31       0.9

The lowest of them:
P1; a 11.248, b 12.573, c 14.004, α 89.3, β 66.5, γ 89.9
Cs 0.004 0.504 0.478
Cs 0.087 0.923 0.302
Cs 0.759 0.720 0.924
Cs 0.896 0.101 0.659
Cs 0.558 0.914 0.317
Cs 0.679 0.313 0.115
Cs 0.411 0.131 0.659
Cs 0.494 0.501 0.472
Cs 0.190 0.320 0.113
Cs 0.285 0.739 0.897
Sr 0.587 0.414 0.801
Sr 0.087 0.414 0.789
Mn 0.384 0.610 0.197
Mn 0.289 0.219 0.389
Hg 0.791 0.212 0.393
Hg 0.681 0.788 0.608
Pb 0.886 0.620 0.201
Pb 0.489 0.014 0.997
Pb 0.194 0.811 0.592
Pb 0.988 0.026 0.988
Br 0.555 0.610 0.695
Br 0.934 0.795 0.569
Br 0.295 0.699 0.384
Br 0.623 0.624 0.194
Br 0.977 0.818 0.104
Br 0.748 0.724 0.408
Br 0.398 0.801 0.106
Br 0.712 0.978 0.049
Br 0.044 0.895 0.795
Br 0.443 0.859 0.600
Br 0.753 0.027 0.469
Br 0.621 0.906 0.781
Br 0.232 0.027 0.484
Br 0.526 0.206 0.381
Br 0.922 0.133 0.181
Br 0.268 0.045 0.935
Br 0.614 0.209 0.896
Br 0.369 0.119 0.197
Br 0.955 0.211 0.878
Br 0.317 0.355 0.832
Br 0.690 0.311 0.594
Br 0.056 0.227 0.391
Br 0.351 0.412 0.288
Br 0.203 0.316 0.576
Br 0.822 0.398 0.309
Br 0.140 0.593 0.208
Br 0.480 0.518 0.010
Br 0.855 0.493 0.758
Br 0.217 0.613 0.688
Br 0.975 0.515 0.000
Cs has 8 to 11 Br at 3.51–4.34 Å; Sr has 6 Br at 2.95–3.01 Å; Mn has 6 Br at 2.62–2.79 Å; Hg has 5 Br at 2.52–2.97 Å; Pb has 6 Br at 2.81–3.11 Å.

The lowest states of the two searches for Cs6SrMn2HgPb2Br18, in the potential:
group  atoms  Å³/atom  meV/atom
P1        60    34.74       0.0
P1        60    34.41       0.1
P1        60    34.44       0.2
P1        60    34.46       0.2
P1        60    34.41       0.3
P1        60    34.46       0.4
P1        60    34.43       0.4
P1        60    34.48       0.4
P1        60    34.42       0.5
P1        60    34.44       0.8
P1        60    34.45       0.9
P1        60    34.38       0.9

The lowest of them:
P1; a 10.641, b 13.147, c 16.753, α 102.0, β 94.5, γ 112.5
Cs 0.299 0.883 0.820
Cs 0.361 0.783 0.179
Cs 0.592 0.658 0.667
Cs 0.091 0.009 0.342
Cs 0.646 0.218 0.820
Cs 0.703 0.121 0.181
Cs 0.912 0.995 0.659
Cs 0.413 0.344 0.332
Cs 0.973 0.553 0.819
Cs 0.030 0.451 0.182
Cs 0.275 0.335 0.665
Cs 0.730 0.666 0.336
Sr 0.120 0.285 0.936
Sr 0.549 0.385 0.061
Mn 0.333 0.668 0.455
Mn 0.672 0.334 0.546
Mn 0.018 0.355 0.447
Mn 0.987 0.648 0.553
Hg 0.303 0.963 0.548
Hg 0.702 0.039 0.452
Pb 0.881 0.719 0.066
Pb 0.790 0.949 0.936
Pb 0.212 0.050 0.065
Pb 0.458 0.621 0.937
Br 0.341 0.878 0.410
Br 0.272 0.751 0.599
Br 0.598 0.636 0.119
Br 0.072 0.036 0.881
Br 0.472 0.133 0.996
Br 0.196 0.536 0.003
Br 0.599 0.794 0.507
Br 0.005 0.834 0.497
Br 0.301 0.073 0.687
Br 0.364 0.596 0.305
Br 0.646 0.940 0.783
Br 0.017 0.726 0.220
Br 0.734 0.252 0.402
Br 0.660 0.122 0.589
Br 0.929 0.969 0.122
Br 0.406 0.361 0.887
Br 0.814 0.472 0.996
Br 0.524 0.865 0.003
Br 0.000 0.169 0.504
Br 0.405 0.209 0.492
Br 0.640 0.406 0.695
Br 0.704 0.929 0.312
Br 0.985 0.278 0.775
Br 0.357 0.060 0.218
Br 0.040 0.556 0.406
Br 0.966 0.448 0.594
Br 0.264 0.307 0.109
Br 0.740 0.699 0.882
Br 0.147 0.806 0.000
Br 0.855 0.197 0.002
Br 0.296 0.476 0.502
Br 0.709 0.526 0.499
Br 0.959 0.744 0.698
Br 0.045 0.259 0.302
Br 0.318 0.611 0.784
Br 0.690 0.393 0.220
Cs has 8 or 9 Br at 3.47–4.21 Å; Sr has 6 Br at 2.91–3.09 Å; Mn has 6 Br at 2.58–2.99 Å; Hg has 3 Br at 2.48–2.91 Å; Pb has 6 Br at 2.81–3.26 Å.

The lowest states of the two searches for Cs6Sr2MnHgPb2Br18, in the potential:
group  atoms  Å³/atom  meV/atom
P1        60    35.64       0.0
P1        60    35.65       0.1
P1        60    35.45       0.1
P1        60    35.51       0.3
P1        60    35.46       0.5
P1        60    35.48       0.5
P1        60    35.52       0.5
P1        60    35.49       0.5
P1        60    35.53       0.6
P1        60    35.41       0.6
P1        60    35.41       0.7
P1        60    35.34       0.7

The lowest of them:
P1; a 10.650, b 13.249, c 16.876, α 99.7, β 97.8, γ 111.2
Cs 0.722 0.052 0.833
Cs 0.008 0.841 0.679
Cs 0.171 0.831 0.322
Cs 0.444 0.613 0.160
Cs 0.058 0.388 0.842
Cs 0.333 0.170 0.681
Cs 0.491 0.161 0.321
Cs 0.781 0.950 0.169
Cs 0.399 0.726 0.831
Cs 0.675 0.503 0.680
Cs 0.829 0.499 0.323
Cs 0.106 0.274 0.170
Sr 0.741 0.161 0.565
Sr 0.088 0.176 0.441
Sr 0.077 0.497 0.564
Sr 0.428 0.507 0.438
Mn 0.199 0.108 0.945
Mn 0.305 0.892 0.056
Hg 0.995 0.588 0.053
Hg 0.508 0.412 0.949
Pb 0.417 0.827 0.562
Pb 0.756 0.839 0.436
Pb 0.627 0.213 0.064
Pb 0.877 0.787 0.938
Br 0.390 0.601 0.610
Br 0.636 0.713 0.002
Br 0.112 0.699 0.496
Br 0.437 0.715 0.380
Br 0.056 0.969 0.504
Br 0.127 0.076 0.284
Br 0.055 0.817 0.107
Br 0.078 0.552 0.188
Br 0.449 0.183 0.894
Br 0.549 0.972 0.004
Br 0.726 0.777 0.780
Br 0.375 0.921 0.712
Br 0.731 0.949 0.613
Br 0.955 0.028 0.997
Br 0.435 0.025 0.498
Br 0.774 0.062 0.395
Br 0.395 0.304 0.507
Br 0.462 0.409 0.278
Br 0.323 0.105 0.097
Br 0.432 0.892 0.199
Br 0.839 0.532 0.912
Br 0.869 0.288 0.000
Br 0.072 0.110 0.803
Br 0.704 0.259 0.725
Br 0.058 0.279 0.612
Br 0.259 0.331 0.004
Br 0.773 0.364 0.496
Br 0.113 0.396 0.394
Br 0.733 0.642 0.505
Br 0.798 0.746 0.282
Br 0.663 0.468 0.090
Br 0.778 0.225 0.223
Br 0.181 0.895 0.903
Br 0.245 0.669 0.997
Br 0.424 0.449 0.814
Br 0.042 0.593 0.726
Cs has 9 Br at 3.48–4.07 Å; Sr has 6 Br at 2.91–3.09 Å; Mn has 6 Br at 2.60–2.80 Å; Hg has 4 Br at 2.52–2.84 Å; Pb has 6 Br at 2.80–3.24 Å.

The lowest states of the two searches for Cs4SrMnHgPbBr12, in the potential:
group  atoms  Å³/atom  meV/atom
P1        40    35.02       0.0
P1        40    35.03       0.4
Pm        40    34.85       3.6
Pm        40    34.84       3.6
P1        40    34.50       3.6
P1        40    34.50       3.6
P1        40    34.78       3.6
Pm        40    34.84       4.1
Pm        40    34.81       4.3
P21/m     40    34.81       4.3
P1        40    34.60       5.0
P1        40    34.65       5.3

The lowest of them:
P1; a 9.045, b 9.625, c 16.710, α 92.4, β 105.5, γ 90.1
Cs 0.448 0.578 0.654
Cs 0.467 0.924 0.180
Cs 0.549 0.426 0.345
Cs 0.531 0.081 0.820
Cs 0.963 0.573 0.671
Cs 0.965 0.920 0.182
Cs 0.038 0.430 0.330
Cs 0.037 0.080 0.817
Sr 0.156 0.334 0.064
Sr 0.345 0.662 0.937
Mn 0.852 0.834 0.452
Mn 0.145 0.170 0.547
Hg 0.314 0.844 0.450
Hg 0.685 0.160 0.549
Pb 0.840 0.669 0.936
Pb 0.659 0.341 0.063
Br 0.655 0.690 0.509
Br 0.605 0.034 0.410
Br 0.421 0.543 0.112
Br 0.394 0.971 0.589
Br 0.711 0.275 0.690
Br 0.240 0.201 0.224
Br 0.288 0.728 0.310
Br 0.124 0.845 0.002
Br 0.344 0.313 0.491
Br 0.381 0.162 0.997
Br 0.762 0.798 0.781
Br 0.566 0.467 0.880
Br 0.100 0.673 0.500
Br 0.042 0.024 0.401
Br 0.942 0.540 0.116
Br 0.953 0.980 0.598
Br 0.228 0.281 0.697
Br 0.730 0.210 0.215
Br 0.768 0.722 0.302
Br 0.630 0.840 0.005
Br 0.898 0.332 0.499
Br 0.866 0.163 0.996
Br 0.267 0.798 0.779
Br 0.073 0.459 0.890
Cs has 9 Br at 3.53–4.15 Å; Sr has 6 Br at 2.92–3.09 Å; Mn has 6 Br at 2.59–2.92 Å; Hg has 4 Br at 2.50–2.96 Å; Pb has 6 Br at 2.81–3.24 Å.

The lowest states of the two searches for Cs4SrMnHgPb2Br14, in the potential:
group  atoms  Å³/atom  meV/atom
P1        23    34.65       0.0
P1        23    34.96       0.3
Pm        46    34.56       1.7
P1        23    36.49       3.3
Cm        23    34.54       3.3
P1        46    36.25       4.2
P1        23    36.34       4.3
P1        46    36.23       4.7
P1        46    36.18       4.7
P1        46    36.18       4.8
P1        23    34.76       5.6
P1        23    34.77       5.7

The lowest of them:
P1; a 7.726, b 9.443, c 12.569, α 84.1, β 72.2, γ 65.9
Cs 0.603 0.786 0.959
Cs 0.014 0.301 0.624
Cs 0.353 0.897 0.354
Cs 0.648 0.344 0.317
Sr 0.239 0.412 0.063
Mn 0.993 0.617 0.354
Hg 0.698 0.962 0.593
Pb 0.959 0.106 0.928
Pb 0.320 0.594 0.719
Br 0.162 0.616 0.508
Br 0.534 0.284 0.606
Br 0.309 0.631 0.193
Br 0.611 0.124 0.093
Br 0.123 0.126 0.093
Br 0.580 0.438 0.863
Br 0.912 0.933 0.722
Br 0.110 0.783 0.952
Br 0.820 0.941 0.378
Br 0.822 0.632 0.193
Br 0.159 0.309 0.327
Br 0.379 0.937 0.719
Br 0.072 0.439 0.862
Br 0.671 0.618 0.509
Cs has 9 or 10 Br at 3.50–4.20 Å; Sr has 8 Br at 3.06–3.49 Å; Mn has 6 Br at 2.64–2.80 Å; Hg has 4 Br at 2.57–2.78 Å; Pb has 3 or 8 Br at 2.80–3.45 Å.

The lowest states of the two searches for Cs6SrMnHgPb2Br16, in the potential:
group  atoms  Å³/atom  meV/atom
P1        54    37.37       0.0
P1        54    37.10       1.0
P1        54    37.34       1.0
P1        54    37.31       1.1
P1        54    37.32       1.1
P1        54    37.33       1.2
P1        54    37.28       1.3
P1        54    37.11       1.4
P1        54    37.23       1.7
P1        54    37.22       1.9
P1        54    37.10       1.9
P1        54    37.18       1.9

The lowest of them:
P1; a 7.918, b 7.962, c 32.251, α 90.2, β 97.0, γ 90.1
Cs 0.292 0.998 0.563
Cs 0.143 0.514 0.277
Cs 0.458 0.008 0.915
Cs 0.371 0.014 0.720
Cs 0.040 0.508 0.084
Cs 0.225 0.506 0.438
Cs 0.788 0.514 0.558
Cs 0.645 0.006 0.277
Cs 0.956 0.516 0.915
Cs 0.872 0.504 0.720
Cs 0.538 0.017 0.084
Cs 0.718 0.022 0.434
Sr 0.414 0.510 0.815
Sr 0.915 0.011 0.818
Mn 0.326 0.509 0.634
Mn 0.685 0.512 0.363
Hg 0.001 0.011 0.000
Hg 0.500 0.512 0.999
Pb 0.090 0.011 0.180
Pb 0.185 0.013 0.364
Pb 0.592 0.511 0.182
Pb 0.826 0.008 0.633
Br 0.235 0.030 0.455
Br 0.045 0.024 0.087
Br 0.568 0.745 0.640
Br 0.762 0.838 0.178
Br 0.263 0.685 0.179
Br 0.925 0.748 0.363
Br 0.090 0.744 0.639
Br 0.445 0.749 0.361
Br 0.745 0.680 0.815
Br 0.366 0.496 0.720
Br 0.131 0.999 0.271
Br 0.287 0.521 0.551
Br 0.245 0.841 0.815
Br 0.230 0.784 0.001
Br 0.959 0.997 0.911
Br 0.273 0.288 0.997
Br 0.722 0.500 0.445
Br 0.542 0.498 0.090
Br 0.088 0.271 0.634
Br 0.420 0.184 0.183
Br 0.919 0.338 0.182
Br 0.442 0.276 0.357
Br 0.566 0.273 0.635
Br 0.922 0.275 0.358
Br 0.085 0.341 0.820
Br 0.872 0.026 0.725
Br 0.646 0.524 0.278
Br 0.779 0.989 0.542
Br 0.584 0.180 0.819
Br 0.771 0.238 0.997
Br 0.464 0.525 0.909
Br 0.728 0.736 0.003
Cs has 8 to 10 Br at 3.47–4.21 Å; Sr has 6 Br at 2.95–3.04 Å; Mn has 6 Br at 2.65–2.75 Å; Hg has 4 Br at 2.53–2.92 Å; Pb has 6 Br at 2.91–3.07 Å.
